# A search for the whole electrode reaction for S1: Rb3Sb5Br28

Its self-consistent runs, the preliminary ones and those for corrections included. Energies and band edges depend on the cutoff and k-points, and different programs and functionals share no zero
| Program | Functional | Cutoff (eV) | Cell | Å³/atom | k-points | Energy (eV) | Pressure (GPa) | Largest force (eV/Å) |
| --- | --- | --- | --- | --- | --- | --- | --- | --- |
| VASP | r2scan+rvv10 (spin) | 500 | Sb4Br12 | 37.104 | 6 | −268.57984 |  | 0.0570 |
| VASP | r2scan+rvv10 | 600 | Sb4Br12 | 33.514 | 5 | −268.77924 | −0.033 | 0.0078 |
| VASP | r2scan+rvv10 | 600 | Sb4Br12 | 33.514 | 16 | −268.77984 | −0.038 | 0.0071 |
| VASP | r2scan+rvv10 (spin) | 500 | Rb2Sb2Br12 | 34.210 | 6 | −253.59374 |  | 0.0715 |
| VASP | r2scan+rvv10 | 600 | Rb2Sb2Br12 | 32.307 | 4 | −253.67379 | 0.034 | 0.0053 |
| VASP | r2scan+rvv10 | 600 | Rb2Sb2Br12 | 32.307 | 18 | −253.68259 | 0.050 | 0.0086 |
| VASP | r2scan+rvv10 (spin) | 500 | Li1Br1 | 20.878 | 10 | −20.60768 |  | 0.0000 |
| VASP | r2scan+rvv10 | 600 | Li1Br1 | 20.242 | 8 | −20.60864 | 0.021 | 0.0000 |
| VASP | r2scan+rvv10 | 600 | Li1Br1 | 20.242 | 29 | −20.61835 | −0.082 | 0.0000 |
| VASP | r2scan+rvv10 (spin) | 500 | Rb8Li4Br12 | 34.324 | 5 | −345.75186 |  | 0.0287 |
| VASP | r2scan+rvv10 | 600 | Rb8Li4Br12 | 33.124 | 4 | −345.83876 | −0.027 | 0.0181 |
| VASP | r2scan+rvv10 | 600 | Rb8Li4Br12 | 33.124 | 12 | −345.84165 | −0.021 | 0.0136 |
| VASP | r2scan+rvv10 (spin) | 500 | Sb2 | 31.267 | 16 | −50.72535 |  | 0.1030 |
| VASP | r2scan+rvv10 | 600 | Sb2 | 31.322 | 16 | −50.73138 | −0.030 | 0.0130 |
| VASP | r2scan+rvv10 | 600 | Sb2 | 31.322 | 44 | −50.67045 | −0.476 | 0.1061 |
| VASP | r2scan+rvv10 | 600 | Sb2 | 30.871 | 44 | −50.67575 | 0.028 | 0.0036 |
